# Thermal expansion and heat capacity: Cs8Sr2Mn2HgPb3Br24, polymorph S594

The nominal charges in Cs8Sr2Mn2HgPb3Br24 are Cs +1, Sr +2, Mn +2, Hg +2, Pb +2 and Br -1.

Thermal expansion and heat capacity of polymorph S594, from harmonic phonons in the learned potential
| At 300 K | Value | Error bar | The bar covers |
| --- | --- | --- | --- |
| Volume expansion, first order (10⁻⁶/K) | 49.6 | ±8.6 | supercell, mesh and strain |
| Grüneisen parameter, αBV/Cv | 0.90 | ±0.15 | supercell, mesh and strain |
| Cp (J/(K mol of atoms)) | 25.13 | ±0.15 | supercell, mesh and strain; the expansion's bar |
| Vibrational entropy (J/(K mol of atoms)) | 55.24 | ±0.02 | supercell, mesh and strain |
| Static bulk modulus (GPa) | 20.2 | ±0.2 | supercell, mesh and strain |
| Cp (J/(g K)) | 0.246 | ±0.001 | supercell, mesh and strain; the expansion's bar |
| Debye temperature of the hot limit, from the mean square frequency (K) | 169 | not calculated | nothing |

Linear expansion of S594 at 300 K, to first order (10⁻⁶/K)
| Run | Along a | Along b | Along c | Least principal value | Middle | Greatest |
| --- | --- | --- | --- | --- | --- | --- |
| Main | 2.7 | 9.1 | 24.4 | −17.2 | 3.3 | 63.5 |
| Repeated with other settings | 32.7 | 16.3 | 11.3 | −16.2 | 28.6 | 45.8 |

Against temperature
| T (K) | Volume expansion, first order (10⁻⁶/K) | Volume expansion, quasi-harmonic over volume (10⁻⁶/K) | Cp, first order (J/(g K)) | Bulk modulus, quasi-harmonic over volume (GPa) |
| --- | --- | --- | --- | --- |
| 100 | 42.3 | none | 0.217 | none |
| 200 | 48.4 | none | 0.239 | none |
| 300 | 49.6 | none | 0.246 | none |
| 400 | 50.1 | none | 0.250 | none |

Sources of the error bar on the first-order volume expansion of S594, added in quadrature
| Source | Arithmetic | Change (10⁻⁶/K) |
| --- | --- | --- |
| supercell, mesh and strain | 58.26 − 49.63 | 8.63 |

Limits and warnings
No bar covers anharmonicity beyond the quasi-harmonic level or the functional's error.
For S594 the route over volume gave too little to compare with, so the expansion's bar lacks the two theories' difference, which may be its largest part.
The potential has no spins, so magnetic order, its heat capacity and its coupling to the lattice are left out.
In S594 58% of the rms force at 300 K isn't harmonic, so its values at that temperature and above are rough.
No separate long-range electric term is added to the phonons, so the splitting of longitudinal from transverse optical modes is missing at Γ and rough near it.
Values above room temperature assume that the phase survives.

Wall time and hardware
The relaxation and the phonons at rest, under strain and at each volume, with their tests, in the learned potential, for S594 (40 atoms in the cell): 65 s on one H100 and 20 CPU cores, both shared with up to five other calculations.
